# The study of self-trapping for S16: KRbAgSn3F9

Its other runs
| Program | Run | Functional | Cutoff or basis | Atoms | k-mesh | Energy (eV) | Levels round the gap (eV) |
| --- | --- | --- | --- | --- | --- | --- | --- |
| VASP | supercell | pbesol | 300 eV | 120 | one point | −562.95119 | 0.248 0.284 2.316 2.577 |
| VASP | supercell | r2scan+rvv10 | 420 eV | 120 | one point | −1409.56191 | 0.759 0.797 3.348 3.559 |
| VASP | supercell distorted for a carrier | pbesol | 300 eV | 120 | one point | −562.59200 | 0.251 0.318 1.788 2.499 |
| VASP | supercell distorted for a carrier | pbesol | 300 eV | 120 | one point | −562.57912 | 0.267 0.317 1.760 2.502 |
| VASP | supercell distorted for a carrier | pbesol | 300 eV | 120 | one point | −562.58687 | 0.255 0.313 1.776 2.495 |
| VASP | supercell distorted for a carrier | pbesol | 300 eV | 120 | one point | −562.74031 | 0.205 0.218 2.041 2.413 |
| VASP | supercell distorted for a carrier | pbesol | 300 eV | 120 | one point | −562.65932 | 0.228 0.258 1.954 2.486 |
| VASP | supercell distorted for a carrier | pbesol | 300 eV | 120 | one point | −562.67267 | 0.191 0.240 2.118 2.453 |
| VASP | supercell distorted for a carrier | r2scan+rvv10 | 420 eV | 120 | one point | −1409.09596 | 0.805 0.859 2.636 3.507 |
| VASP | supercell | pbesol | 300 eV | 120 | one point | −562.95110 | 0.255 0.290 2.317 2.577 |
| VASP | supercell distorted for a carrier | pbesol | 300 eV | 120 | one point | −562.69990 | 0.179 0.339 2.050 2.209 |
| VASP | supercell distorted for a carrier | pbesol | 300 eV | 120 | one point | −562.69894 | 0.225 0.306 2.018 2.271 |
| VASP | supercell distorted for a carrier | pbesol | 300 eV | 120 | one point | −562.66410 | 0.125 0.257 2.004 2.204 |
| VASP | supercell distorted for a carrier | pbesol | 300 eV | 120 | one point | −562.62650 | 0.184 0.258 1.951 2.223 |
